# Thermal expansion and heat capacity: Na3Hg2HN6O19, polymorph S15

The nominal charges in Na3Hg2HN6O19 are Na +1, Hg +2, H +1, N +5 and O -2.

Thermal expansion and heat capacity of polymorph S15, from harmonic phonons in the learned potential
| At 300 K | Value | Error bar | The bar covers |
| --- | --- | --- | --- |
| Volume expansion, first order (10⁻⁶/K) | 106.9 | ±26.9 | supercell, mesh and strain; the two theories |
| Volume expansion, quasi-harmonic over volume (10⁻⁶/K) | 133.8 | ±28.0 | the two theories; the fit's range |
| Grüneisen parameter, αBV/Cv | 1.19 | ±0.30 | supercell, mesh and strain; the two theories |
| Cp (J/(K mol of atoms)) | 16.63 | ±0.33 | supercell, mesh and strain; the expansion's bar |
| Vibrational entropy (J/(K mol of atoms)) | 22.81 | ±0.01 | supercell, mesh and strain |
| Static bulk modulus (GPa) | 24.0 | ±0.1 | supercell, mesh and strain |
| Bulk modulus, quasi-harmonic over volume (GPa) | 18.5 | ±0.8 | the fit's range |
| Cp (J/(g K)) | 0.600 | ±0.012 | supercell, mesh and strain; the expansion's bar |
| Debye temperature of the hot limit, from the mean square frequency (K) | 1470 | not calculated | nothing |

Linear expansion of S15 at 300 K, to first order (10⁻⁶/K)
| Run | Along a | Along b | Along c | Least principal value | Middle | Greatest |
| --- | --- | --- | --- | --- | --- | --- |
| Main | 65.0 | 26.8 | 15.2 | 13.2 | 28.2 | 65.5 |
| Repeated with other settings | 60.1 | 26.2 | 19.8 | 16.1 | 30.1 | 60.5 |

Against temperature
| T (K) | Volume expansion, first order (10⁻⁶/K) | Volume expansion, quasi-harmonic over volume (10⁻⁶/K) | Cp, first order (J/(g K)) | Bulk modulus, quasi-harmonic over volume (GPa) |
| --- | --- | --- | --- | --- |
| 100 | 78.9 | 87.1 | 0.363 | 22.0 |
| 200 | 100.7 | 117.2 | 0.503 | 20.3 |
| 300 | 106.9 | 133.8 | 0.600 | 18.5 |
| 400 | 109.7 | 149.5 | 0.680 | 16.7 |

Sources of the error bar on the first-order volume expansion of S15, added in quadrature
| Source | Arithmetic | Change (10⁻⁶/K) |
| --- | --- | --- |
| supercell, mesh and strain | 106.59 − 106.90 | −0.31 |
| the two theories | 133.84 − 106.90 | 26.94 |

Limits and warnings
No bar covers anharmonicity beyond the quasi-harmonic level or the functional's error.
In S15 41% of the rms force at 300 K isn't harmonic, so its values at that temperature and above are rough.
For H in S15 51% of the rms force isn't harmonic at 100 K, so that element's motion is rough from there.
No separate long-range electric term is added to the phonons, so the splitting of longitudinal from transverse optical modes is missing at Γ and rough near it.
Values above room temperature assume that the phase survives.

Wall time and hardware
The relaxation and the phonons at rest, under strain and at each volume, with their tests, in the learned potential, for S15 (62 atoms in the cell): 243 s on one H100 and 20 CPU cores, both shared with up to five other calculations.
